# Phonons of TlSbO3 in DFT: Rb3Li2Tl2Ag2Sb9O27

Calculated with VASP (r²SCAN+rVV10) and phonopy.

## The displacements

| Run | Atom | Displacement (Å) | Energy above the undisplaced cell (meV) | Restoring force over displacement (eV/Å²) | Electronic steps |
| --- | --- | --- | --- | --- | --- |
| 1 | O 1 | 0.0148 0.0029 0.0131 | 4.62 | 17.724 | 13 |
| 2 | O 1 | 0.0049 0.0143 −0.0131 | 3.12 | 13.992 | 12 |
| 3 | O 1 | −0.0099 0.0114 0.0131 | 0.83 | 9.618 | 12 |
| 4 | Sb 43 | 0.0148 0.0029 0.0131 | 6.98 | 34.972 | 12 |
| 5 | Tl 57 | 0.0148 0.0029 0.0131 | 0.88 | 3.181 | 12 |
| 6 | O 1 | −0.0148 −0.0029 −0.0131 | 2.66 | 18.193 | 12 |
| 7 | O 1 | −0.0049 −0.0143 0.0131 | 2.42 | 13.200 | 12 |
| 8 | O 1 | 0.0099 −0.0114 −0.0131 | 3.18 | 9.922 | 12 |
| 9 | Sb 43 | −0.0148 −0.0029 −0.0131 | 7.10 | 34.860 | 13 |
| 10 | Tl 57 | −0.0148 −0.0029 −0.0131 | 0.50 | 3.252 | 12 |

## The run that the report quotes

```
DAV:   7    -0.143083343770E+04    0.19438E-03   -0.88190E-03  1440   0.152E+00    0.105E-01
DAV:   8    -0.143083377930E+04   -0.34159E-03   -0.37701E-03  1536   0.598E-01    0.719E-02
DAV:   9    -0.143083384230E+04   -0.63007E-04   -0.77219E-04  1472   0.365E-01    0.405E-02
DAV:  10    -0.143083385204E+04   -0.97374E-05   -0.31565E-04  1496   0.137E-01    0.328E-02
DAV:  11    -0.143083385128E+04    0.76019E-06   -0.81194E-05   952   0.105E-01    0.149E-02
DAV:  12    -0.143083385523E+04   -0.39481E-05   -0.53316E-05  1144   0.899E-02    0.870E-03
DAV:  13    -0.143083385550E+04   -0.26969E-06   -0.14050E-05   704   0.282E-02
   1 F= -.14308339E+04 E0= -.14308339E+04  d E =-.129287E-51
```

```
  FREE ENERGIE OF THE ION-ELECTRON SYSTEM (eV)
  ---------------------------------------------------
  free  energy   TOTEN  =     -1430.83385550 eV

  energy  without entropy=    -1430.83385550  energy(sigma->0) =    -1430.83385550
 POSITION                                       TOTAL-FORCE (eV/Angst)
 -----------------------------------------------------------------------------------
      0.63360     10.77030     -2.41408        -0.083833      0.002945     -0.000716
      0.63360      7.69326      4.63471        -0.082914      0.017545      0.009723
      3.29840     12.30883      4.63471        -0.076938      0.014958      0.012661
      3.29840      9.23178     11.68350        -0.081571      0.019922      0.009763
      3.29840      6.15473     -2.41408        -0.153095      0.055318     -0.085832
      3.29840      3.07769      4.63471        -0.067533      0.032770      0.013230
      5.96320      7.69326      4.63471        -0.077278      0.020552      0.009048
      3.67985      9.01027     -2.41408        -0.064553     -0.165248     -0.095219
      3.67985      5.93322      4.63471         0.029324     -0.076394      0.010497
      6.34465     10.54880      4.63471         0.032383     -0.079550      0.007043
     -1.64975      5.93322      4.63471         0.022718     -0.082774      0.008380
      1.01505     10.54880      4.63471         0.026735     -0.080967      0.008312
      1.01505      7.47175     11.68350         0.030775     -0.076588      0.012554
      1.01505      4.39470     -2.41408         0.019377     -0.077548      0.001281
      1.01616      4.83580      4.63471         0.053136      0.066379      0.008714
      3.68096      9.45137      4.63471         0.060765      0.062059      0.009804
      3.68096      6.37433     11.68350         0.057819      0.058930      0.010322
     -1.64865      9.45137      4.63471         0.056657      0.052969      0.007096
      6.34576      7.91285     -2.41408         0.078680      0.055981      0.010152
      6.34576      4.83580      4.63471         0.058348      0.063009      0.010700
      1.01616      7.91285     -2.41408        -0.004890      0.067945     -0.006712
      2.03120      3.07641      2.41408         0.082907     -0.001862     -0.022583
      4.69601      7.69198      2.41408         0.088675     -0.014517     -0.007112
      4.69601      4.61493      9.46286         0.091425     -0.029775     -0.008859
     -0.63360      7.69198      2.41408         0.078432     -0.018985     -0.012031
      2.03120     12.30755      2.41408         0.084990     -0.019273     -0.009779
      2.03120      9.23050      9.46286         0.084846     -0.014592     -0.008378
      2.03120      6.15346     -4.63471        -0.001851     -0.105473     -0.130676
      1.64865      9.01091     -4.63471        -0.140194      0.004623     -0.105759
      1.64865      5.93386      2.41408        -0.060176     -0.062040     -0.009898
      4.31345     10.54943      2.41408        -0.049438     -0.063441     -0.008209
      4.31345      7.47239      9.46286        -0.054672     -0.063143     -0.009823
     -1.01616     10.54943      2.41408        -0.069388     -0.059889     -0.017959
     -1.01616      7.47239      9.46286        -0.049088     -0.061635     -0.014193
      6.97825      5.93386      2.41408        -0.049798     -0.059879     -0.010516
     -1.01505      4.83644      2.41408        -0.030447      0.074452     -0.012470
      1.64975      9.45201      2.41408        -0.027230      0.081483     -0.007731
      1.64975      6.37497      9.46286        -0.021842      0.080403     -0.008966
      4.31455     10.99054      9.46286        -0.022058      0.094446     -0.011214
      4.31455      7.91349     -4.63471        -0.090889      0.057035     -0.028945
      4.31455      4.83644      2.41408        -0.020133      0.082558     -0.009445
      6.97935      9.45201      2.41408        -0.007469      0.083739     -0.010627
      2.64995      7.68976     -3.54030         0.588347      0.108840      0.381117
      2.66480      4.61557      3.52158        -0.001752     -0.017021      0.011761
      5.32960      9.23115      3.52158        -0.021848     -0.001843      0.013593
     -2.66480      4.61557      3.52158        -0.001673      0.016234      0.009336
      0.00000      9.23115      3.52158         0.000579      0.000094      0.017007
      2.66480     13.84672      3.52158        -0.016902      0.004037      0.007906
      7.99440      4.61557      3.52158        -0.009315     -0.012138      0.008634
     -0.00000      6.15409      3.52721         0.011691     -0.002139     -0.005003
      2.66480     10.76966      3.52721        -0.011527      0.003888     -0.011969
      2.66480      7.69262     10.57599        -0.006767     -0.001123     -0.004637
     -2.66480     10.76966      3.52721         0.062233     -0.022539      0.073698
      2.66480      1.53852      3.52721        -0.126962     -0.060360      0.038483
      5.32960      6.15409      3.52721        -0.010772     -0.003187     -0.012232
      7.99440     10.76966      3.52721        -0.090339      0.054604      0.031445
      0.00000      3.07705      0.89291         0.013301      0.014007     -0.020056
      2.66480      7.69262      0.89291         0.000333      0.000171     -0.021269
      2.66480      4.61557      7.94170        -0.004538      0.000608     -0.017394
      5.32960      9.23115      7.94170         0.001161     -0.001375     -0.013669
     -0.00000     12.30819      0.89291         0.001564      0.007409     -0.007312
     -0.00000      9.23115      7.94170        -0.002505     -0.001360     -0.013429
      7.99440      7.69262      0.89291        -0.020710     -0.009432     -0.033707
      2.66480     10.76966     -0.89291         0.016153     -0.017835      0.001429
      2.66480      7.69262      6.15587        -0.001437     -0.000621      0.012390
      5.32960     12.30819      6.15587        -0.001699      0.000256      0.010284
     -2.66480      7.69262      6.15587         0.002332      0.000255      0.015154
      5.32960      6.15409     -0.89291        -0.014555      0.010110     -0.002718
      5.32960      3.07704      6.15587        -0.005556     -0.000773      0.005245
     -0.00000      6.15409     -0.89291         0.000450     -0.005214      0.020289
 -----------------------------------------------------------------------------------
    total drift:                                0.006105      0.001744      0.006037
```

## Frequencies at the wave vectors that the supercell holds, in THz

(−0.286, 0.143, −0.286): 0.78 1.22 1.58 1.79 1.95 2.09 2.32 2.77 3.73 4.85 5.51 6.09 7.16 7.44 7.68 8.64 9.51 10.55 14.50 15.30 15.58 15.63 16.10 16.58 17.39 18.37 19.23 19.69 19.73 19.87

Further known sources of error: the mesh of k-points or wave vectors.
